# Phonons of GdPt4 in DFT: GdTc4Pt12

Calculated with VASP (r²SCAN+rVV10) and phonopy.

## The displacements

| Run | Atom | Displacement (Å) | Energy above the undisplaced cell (meV) | Restoring force over displacement (eV/Å²) | Electronic steps |
| --- | --- | --- | --- | --- | --- |
| 1 | Gd 1 | 0.0100 −0.0173 0.0000 | 0.99 | 4.818 | 23 |
| 2 | Gd 1 | −0.0032 0.0000 0.0197 | 0.44 | 2.047 | 23 |
| 3 | Gd 5 | 0.0100 −0.0173 0.0000 | 1.12 | 6.039 | 22 |
| 4 | Gd 5 | −0.0032 0.0000 0.0197 | 1.12 | 6.070 | 23 |
| 5 | Pt 13 | 0.0100 −0.0173 0.0000 | 1.35 | 6.354 | 22 |
| 7 | Pt 21 | 0.0100 −0.0173 0.0000 | 4.38 | 20.337 | 22 |
| 8 | Pt 21 | −0.0032 0.0000 0.0197 | 1.65 | 11.257 | 23 |
| 9 | Pt 29 | 0.0100 −0.0173 0.0000 | 4.25 | 19.797 | 22 |
| 10 | Pt 29 | 0.0100 0.0173 0.0000 | 0.72 | 6.662 | 23 |
| 11 | Pt 29 | −0.0032 0.0000 0.0197 | 2.22 | 10.532 | 22 |
| 12 | Pt 45 | 0.0100 −0.0173 0.0000 | 1.62 | 6.500 | 22 |
| 13 | Pt 45 | 0.0100 0.0173 0.0000 | 0.76 | 4.809 | 22 |
| 14 | Pt 45 | −0.0032 0.0000 0.0197 | 2.77 | 13.680 | 22 |
| 15 | Gd 5 | −0.0100 0.0173 −0.0000 | 1.30 | 6.104 | 23 |
| 16 | Gd 5 | 0.0032 0.0000 −0.0197 | 1.26 | 5.806 | 23 |
| 17 | Pt 13 | −0.0100 0.0173 −0.0000 | 1.18 | 6.337 | 22 |
| 18 | Pt 21 | −0.0100 0.0173 −0.0000 | 3.72 | 20.264 | 22 |
| 19 | Pt 21 | 0.0032 0.0000 −0.0197 | 2.86 | 11.272 | 22 |
| 20 | Pt 29 | −0.0100 0.0173 −0.0000 | 3.65 | 19.733 | 22 |
| 21 | Pt 29 | −0.0100 −0.0173 −0.0000 | 1.95 | 6.688 | 23 |
| 22 | Pt 29 | 0.0032 0.0000 −0.0197 | 2.01 | 10.637 | 22 |
| 23 | Pt 45 | −0.0100 0.0173 −0.0000 | 0.98 | 6.399 | 22 |
| 24 | Pt 45 | −0.0100 −0.0173 −0.0000 | 1.18 | 4.773 | 22 |
| 25 | Pt 45 | 0.0032 0.0000 −0.0197 | 2.73 | 13.859 | 22 |
| 26 | Gd 1 | −0.0100 0.0173 −0.0000 | 0.99 | 4.813 | 25 |
| 27 | Gd 1 | 0.0032 0.0000 −0.0197 | 0.44 | 2.046 | 23 |
| 28 | Pt 13 | 0.0032 0.0000 −0.0197 | 3.81 | 19.039 | 22 |

## The run that the report quotes

```
DAV:  16    -0.298454976526E+04   -0.14533E-02   -0.10190E-02 68776   0.331E-01    0.365E+00
DAV:  17    -0.298455007736E+04   -0.31209E-03   -0.28696E-03 57512   0.166E-01    0.108E+00
DAV:  18    -0.298455012662E+04   -0.49261E-04   -0.81894E-04 55888   0.809E-02    0.632E-01
DAV:  19    -0.298455013571E+04   -0.90910E-05   -0.27130E-04 68168   0.344E-02    0.443E-01
DAV:  20    -0.298455014833E+04   -0.12623E-04   -0.62846E-05 53960   0.178E-02    0.115E-01
DAV:  21    -0.298455014471E+04    0.36243E-05   -0.18395E-05 42544   0.123E-02    0.216E-01
DAV:  22    -0.298455014429E+04    0.42099E-06   -0.72122E-06 32720   0.843E-03
   1 F= -.29845501E+04 E0= -.29844462E+04  d E =-.207857E+00  mag=    84.6990
```

```
  FREE ENERGIE OF THE ION-ELECTRON SYSTEM (eV)
  ---------------------------------------------------
  free  energy   TOTEN  =     -2984.55014429 eV

  energy  without entropy=    -2984.34228698  energy(sigma->0) =    -2984.44621563
 POSITION                                       TOTAL-FORCE (eV/Angst)
 -----------------------------------------------------------------------------------
     -0.88683      0.00000      5.52726         0.000025      0.001670     -0.000758
      1.75924     -4.56778      5.52819         0.000429     -0.001943     -0.001004
      1.75924      4.56778      5.52819        -0.000006     -0.001751      0.000845
      4.40531      0.00000      5.52913         0.000151      0.002427      0.000160
     -0.83809     -0.00000      9.51668         0.016933      0.003683     -0.007048
      1.80798     -4.56778      9.51761         0.007492     -0.002673     -0.000022
      1.80798      4.56778      9.51761         0.005021     -0.002897     -0.001687
      4.45406      0.00000      9.51855         0.009889      0.003328      0.001002
      4.35657      0.00000      1.53971        -0.006117     -0.001588      0.001410
      7.00264     -4.56778      1.54064        -0.006232      0.000519      0.000445
      7.00264      4.56778      1.54064        -0.006356      0.000234      0.001275
      9.64872      0.00000      1.54158        -0.006848     -0.000615      0.001090
      1.75924     -1.50955      5.52819        -0.000630     -0.020112     -0.038637
      4.40531     -6.07733      5.52913         0.001774     -0.002369      0.002063
      4.40531      3.05823      5.52913        -0.000459     -0.001293      0.001237
      7.05139     -1.50955      5.53006         0.000268      0.000162     -0.001143
      1.75924      1.50955      5.52819        -0.004370     -0.017462      0.033562
      4.40531     -3.05823      5.52913         0.001646     -0.001799     -0.002264
      4.40531      6.07733      5.52913        -0.000597     -0.001386     -0.000625
      7.05139      1.50955      5.53006         0.000448      0.001089      0.000683
      1.65900     -0.01731      7.77655        -0.098402      0.428566      0.022685
      4.29504     -4.56778      7.77748        -0.026500     -0.004337      0.016288
      4.29504      4.56778      7.77748        -0.034418      0.000238      0.017016
      6.94112      0.00000      7.77842        -0.026215      0.000604      0.016973
      1.86951      0.00000      3.27984         0.026192     -0.000573     -0.016597
      4.51559     -4.56778      3.28077         0.026305      0.000442     -0.016676
      4.51559      4.56778      3.28077         0.026111      0.000569     -0.017635
      7.16166     -0.00000      3.28171         0.027231      0.000691     -0.017316
      0.47318      2.37023      7.75114         0.068389     -0.088834     -0.005252
      3.11925     -2.19755      7.75207         0.085811     -0.092756     -0.004033
      3.11925      6.93801      7.75207         0.013831      0.018691     -0.006519
      5.76533      2.37023      7.75301         0.012439      0.019572     -0.006440
      0.47318     -2.37023      7.75114        -0.018454     -0.084108     -0.008253
      3.11925     -6.93801      7.75207         0.015658     -0.021959     -0.005845
      3.11925      2.19755      7.75207        -0.016573     -0.067766     -0.006795
      5.76533     -2.37023      7.75301         0.015409     -0.020150     -0.005699
      3.04530     -2.37023      3.30525        -0.013528     -0.020745      0.003536
      5.69138     -6.93801      3.30618        -0.014040     -0.019701      0.009656
      5.69138      2.19755      3.30618        -0.013817     -0.020428      0.005377
      8.33745     -2.37023      3.30712        -0.013732     -0.020568      0.005569
      3.04530      2.37023      3.30525        -0.013331      0.019604      0.006763
      5.69138     -2.19755      3.30618        -0.013783      0.020821      0.006713
      5.69138      6.93801      3.30618        -0.012940      0.020245      0.003272
      8.33745      2.37023      3.30712        -0.014654      0.020092      0.006152
      1.78177     -1.52038     10.04635         0.000738     -0.011628      0.035250
      4.42785     -6.08817     10.04729        -0.000471      0.006221     -0.003741
      4.42785      3.04740     10.04729        -0.001970      0.006674     -0.002732
      7.07392     -1.52038     10.04822         0.000278      0.009523     -0.001101
      1.78177      1.52038     10.04635        -0.003903     -0.024629     -0.036436
      4.42785     -3.04740     10.04729         0.000623     -0.009920     -0.001155
      4.42785      6.08817     10.04729        -0.001640     -0.009538     -0.001946
      7.07392      1.52038     10.04822        -0.000355     -0.007944     -0.002358
      1.73671      1.52038      1.01004         0.001283     -0.007867      0.000125
      4.38278     -3.04740      1.01097         0.000568     -0.010280      0.004832
      4.38278      6.08817      1.01097         0.001003     -0.008371      0.001516
      7.02886      1.52038      1.01191         0.001429     -0.008098      0.002206
      1.73671     -1.52038      1.01004         0.001163      0.008598      0.002658
      4.38278     -6.08817      1.01097         0.000611      0.007957      0.003543
      4.38278      3.04740      1.01097         0.001160      0.006530      0.002368
      7.02886     -1.52038      1.01191         0.000031      0.007337      0.003444
 -----------------------------------------------------------------------------------
    total drift:                                0.000008      0.000268      0.000033
```

## Frequencies at the wave vectors that the supercell holds, in THz

(0.500, 0.500, 0.000): 0.87 0.94 1.12 1.56 1.58 1.59 1.77 1.81 2.00 2.03 2.05 2.19 2.30 2.42 2.43 2.47 2.60 2.68 2.71 2.85 2.93 2.97 3.10 3.21 3.30 3.39 3.41 3.48 3.57 3.66 3.71 4.10 4.27 4.32 4.66 4.66 4.69 4.78 5.09 5.27 5.35 5.81 6.03 6.58 6.82

(0.500, 0.000, 0.000): 0.89 0.97 1.11 1.57 1.67 1.77 1.85 1.86 1.90 1.97 2.05 2.12 2.41 2.45 2.51 2.53 2.61 2.69 2.75 2.81 2.82 2.87 2.98 3.09 3.30 3.32 3.36 3.44 3.53 3.92 3.95 4.03 4.13 4.35 4.45 4.70 4.77 4.91 5.10 5.16 5.38 5.67 6.07 6.70 6.87
